# Phonons of S1 in DFT: Be2VBr8

Calculated with VASP (r²SCAN+rVV10) and phonopy.

## The displacements

| Run | Atom | Displacement (Å) | Energy above the undisplaced cell (meV) | Restoring force over displacement (eV/Å²) | Electronic steps |
| --- | --- | --- | --- | --- | --- |
| 1 | Be 1 | −0.0127 −0.0154 −0.0000 | 1.44 | 7.255 | 30 |
| 2 | Be 1 | −0.0128 0.0154 −0.0000 | 1.51 | 7.309 | 30 |
| 3 | Be 1 | 0.0025 0.0057 −0.0190 | 1.54 | 7.424 | 30 |
| 4 | Be 3 | −0.0127 −0.0154 −0.0000 | 1.50 | 7.288 | 30 |
| 5 | Be 3 | −0.0128 0.0154 −0.0000 | 1.50 | 7.307 | 28 |
| 6 | Be 3 | 0.0025 0.0057 −0.0190 | 1.34 | 6.690 | 30 |
| 7 | V 9 | −0.0127 −0.0154 −0.0000 | 2.99 | 11.948 | 29 |
| 8 | V 9 | −0.0128 0.0154 −0.0000 | 2.19 | 11.737 | 28 |
| 9 | V 9 | 0.0025 0.0057 −0.0190 | 2.60 | 12.879 | 30 |
| 10 | Br 13 | −0.0127 −0.0154 −0.0000 | 1.42 | 7.104 | 29 |
| 11 | Br 13 | −0.0128 0.0154 −0.0000 | 0.58 | 2.413 | 30 |
| 12 | Br 13 | 0.0025 0.0057 −0.0190 | 2.08 | 10.372 | 29 |
| 13 | Br 17 | −0.0127 −0.0154 −0.0000 | 0.49 | 2.102 | 30 |
| 14 | Br 17 | −0.0128 0.0154 −0.0000 | 1.16 | 7.048 | 30 |
| 15 | Br 17 | 0.0025 0.0057 −0.0190 | 0.48 | 3.692 | 28 |
| 16 | Br 19 | −0.0127 −0.0154 −0.0000 | 1.42 | 6.887 | 30 |
| 17 | Br 19 | −0.0128 0.0154 −0.0000 | 0.45 | 3.047 | 29 |
| 18 | Br 19 | 0.0025 0.0057 −0.0190 | 1.92 | 9.482 | 30 |
| 19 | Br 21 | −0.0127 −0.0154 −0.0000 | 0.70 | 3.057 | 30 |
| 20 | Br 21 | −0.0128 0.0154 −0.0000 | 1.43 | 7.213 | 30 |
| 21 | Br 21 | 0.0025 0.0057 −0.0190 | 1.39 | 6.998 | 30 |
| 22 | Br 29 | −0.0127 −0.0154 −0.0000 | 0.58 | 5.983 | 28 |
| 23 | Br 29 | −0.0128 0.0154 −0.0000 | 0.93 | 3.704 | 29 |
| 24 | Br 29 | 0.0025 0.0057 −0.0190 | 1.12 | 4.916 | 30 |
| 25 | Br 31 | −0.0127 −0.0154 −0.0000 | 0.72 | 3.540 | 28 |
| 26 | Br 31 | −0.0128 0.0154 −0.0000 | 1.29 | 5.441 | 30 |
| 27 | Br 31 | 0.0025 0.0057 −0.0190 | 0.81 | 4.338 | 28 |
| 28 | Br 37 | −0.0127 −0.0154 −0.0000 | 1.68 | 8.211 | 29 |
| 29 | Br 37 | −0.0128 0.0154 −0.0000 | 1.17 | 5.080 | 28 |
| 30 | Br 37 | 0.0025 0.0057 −0.0190 | 1.03 | 4.922 | 29 |
| 31 | Br 39 | −0.0127 −0.0154 −0.0000 | 1.05 | 5.157 | 30 |
| 32 | Br 39 | −0.0128 0.0154 −0.0000 | 1.83 | 8.290 | 30 |
| 33 | Br 39 | 0.0025 0.0057 −0.0190 | 0.58 | 2.534 | 30 |
| 34 | Be 1 | 0.0127 0.0154 0.0000 | 1.54 | 7.626 | 30 |
| 35 | Be 1 | 0.0128 −0.0154 0.0000 | 1.48 | 7.651 | 30 |
| 36 | Be 1 | −0.0025 −0.0057 0.0190 | 1.51 | 7.830 | 30 |
| 37 | Be 3 | 0.0127 0.0154 0.0000 | 1.49 | 7.632 | 30 |
| 38 | Be 3 | 0.0128 −0.0154 0.0000 | 1.50 | 7.680 | 30 |
| 39 | Be 3 | −0.0025 −0.0057 0.0190 | 1.41 | 7.089 | 30 |
| 40 | V 9 | 0.0127 0.0154 0.0000 | 1.75 | 11.679 | 28 |
| 41 | V 9 | 0.0128 −0.0154 0.0000 | 2.53 | 11.920 | 29 |
| 42 | V 9 | −0.0025 −0.0057 0.0190 | 2.65 | 13.341 | 28 |
| 43 | Br 13 | 0.0127 0.0154 0.0000 | 1.50 | 7.518 | 28 |
| 44 | Br 13 | 0.0128 −0.0154 0.0000 | 0.38 | 2.383 | 29 |
| 45 | Br 13 | −0.0025 −0.0057 0.0190 | 1.94 | 9.763 | 29 |
| 46 | Br 17 | 0.0127 0.0154 0.0000 | 0.34 | 2.049 | 28 |
| 47 | Br 17 | 0.0128 −0.0154 0.0000 | 1.60 | 6.789 | 30 |
| 48 | Br 17 | −0.0025 −0.0057 0.0190 | 1.02 | 3.742 | 29 |
| 49 | Br 19 | 0.0127 0.0154 0.0000 | 1.42 | 7.304 | 30 |
| 50 | Br 19 | 0.0128 −0.0154 0.0000 | 0.79 | 3.103 | 30 |
| 51 | Br 19 | −0.0025 −0.0057 0.0190 | 1.77 | 8.973 | 30 |
| 52 | Br 21 | 0.0127 0.0154 0.0000 | 0.52 | 3.025 | 30 |
| 53 | Br 21 | 0.0128 −0.0154 0.0000 | 1.38 | 6.865 | 30 |
| 54 | Br 21 | −0.0025 −0.0057 0.0190 | 1.51 | 7.481 | 30 |
| 55 | Br 29 | 0.0127 0.0154 0.0000 | 1.77 | 5.799 | 29 |
| 56 | Br 29 | 0.0128 −0.0154 0.0000 | 0.56 | 3.723 | 30 |
| 57 | Br 29 | −0.0025 −0.0057 0.0190 | 0.88 | 5.123 | 30 |
| 58 | Br 31 | 0.0127 0.0154 0.0000 | 0.69 | 3.509 | 31 |
| 59 | Br 31 | 0.0128 −0.0154 0.0000 | 0.88 | 5.413 | 29 |
| 60 | Br 31 | −0.0025 −0.0057 0.0190 | 0.92 | 4.310 | 29 |
| 61 | Br 37 | 0.0127 0.0154 0.0000 | 1.68 | 8.551 | 30 |
| 62 | Br 37 | 0.0128 −0.0154 0.0000 | 0.87 | 5.125 | 30 |
| 63 | Br 37 | −0.0025 −0.0057 0.0190 | 0.93 | 4.883 | 30 |
| 64 | Br 39 | 0.0127 0.0154 0.0000 | 1.02 | 5.157 | 29 |
| 65 | Br 39 | 0.0128 −0.0154 0.0000 | 1.55 | 8.597 | 30 |
| 66 | Br 39 | −0.0025 −0.0057 0.0190 | 0.43 | 2.567 | 30 |

## The run that the report quotes

```
DAV:  22    -0.562239726045E+03   -0.37184E-04   -0.95023E-04 11728   0.159E-01    0.796E-02
DAV:  23    -0.562239746276E+03   -0.20231E-04   -0.29515E-04 10592   0.856E-02    0.561E-02
DAV:  24    -0.562239743009E+03    0.32670E-05   -0.44792E-04 10784   0.961E-02    0.320E-02
DAV:  25    -0.562239744784E+03   -0.17755E-05   -0.22663E-04  9336   0.755E-02    0.176E-02
DAV:  26    -0.562239746464E+03   -0.16797E-05   -0.10566E-04  8200   0.475E-02    0.199E-02
DAV:  27    -0.562239750457E+03   -0.39932E-05   -0.33518E-05  8328   0.272E-02    0.214E-02
DAV:  28    -0.562239750562E+03   -0.10523E-06   -0.10581E-05  6336   0.312E-02
   1 F= -.56223975E+03 E0= -.56223975E+03  d E =-.939650E-26  mag=     4.0000
```

```
  FREE ENERGIE OF THE ION-ELECTRON SYSTEM (eV)
  ---------------------------------------------------
  free  energy   TOTEN  =      -562.23975056 eV

  energy  without entropy=     -562.23975056  energy(sigma->0) =     -562.23975056
 POSITION                                       TOTAL-FORCE (eV/Angst)
 -----------------------------------------------------------------------------------
     -9.06879      2.87946     -6.98637         0.001358     -0.004949      0.007398
     -2.80050      2.88174     -6.97883         0.000722     -0.001690      0.003717
     -5.93693      4.61565     -6.98692         0.005141      0.001255      0.001804
     -5.92070     -2.96653     -6.99026        -0.000391     -0.000164      0.004724
     -1.82956      0.82646     -5.39610         0.000536      0.001070      0.000635
     -8.09786      0.82419     -5.40364        -0.001811      0.002925      0.000025
     -4.96142     -0.90972     -5.39555        -0.001309     -0.001201      0.005456
     -4.97766      6.67246     -5.39221        -0.001964      0.001271      0.002036
     -4.73726     -4.94407     -0.00949         0.069284      0.113878     -0.237511
     -4.75098      2.64381     -0.02515         0.018595      0.025616      0.001529
     -6.16361      8.64429    -12.35397        -0.034321     -0.013475     -0.045801
     -6.14738      1.06211    -12.35732        -0.023164     -0.036849     -0.037895
     -3.94472     -2.69249    -10.84259        -0.061548     -0.119297      0.124571
     -3.96095      4.88969    -10.83925         0.002166     -0.005659      0.004451
     -6.95364      6.39842     -1.53988        -0.001654      0.003520      0.002311
     -6.93741     -1.18376     -1.54322        -0.003134      0.001181      0.003350
    -10.05631      1.08623     -1.50309        -0.033314      0.054637      0.043615
     -3.78802      1.08850     -1.49555        -0.007770      0.010739     -0.011382
     -5.86818      4.75631     -4.80010        -0.005990      0.005901      0.000976
     -5.85194     -2.82587     -4.80344        -0.004578      0.007350     -0.000773
     -1.89847      0.97417     -7.58234         0.003572      0.003265     -0.001218
     -8.16676      0.97190     -7.58988         0.003377      0.003149     -0.001042
     -8.99989      2.73175     -4.80012        -0.003567     -0.003036     -0.004191
     -2.73159      2.73402     -4.79258        -0.003437     -0.002954     -0.001905
     -0.84204      2.61969    -10.87938         0.006520     -0.006853      0.016995
     -7.11034      2.61742    -10.88692         0.005668     -0.008988      0.018286
     -5.03018     -1.05038     -7.58237         0.005441     -0.005379     -0.007614
     -5.04641      6.53180     -7.57903         0.005062     -0.007311     -0.003730
     -3.66921     -2.93237     -1.32597        -0.008043     -0.038699      0.018093
     -3.68545      4.64981     -1.32263        -0.017096     -0.024312     -0.001548
     -4.16182      0.77428    -10.95079         0.020751     -0.005635      0.009788
     -4.17805      8.35646    -10.94744         0.009115     -0.008431      0.002156
     -6.73654      2.93164     -1.43168        -0.007848      0.005533      0.005950
     -6.72030     -4.65054     -1.43503         0.027529      0.010268      0.046842
     -7.22914      6.63829    -11.05649         0.023898      0.017262      0.028285
     -7.21291     -0.94389    -11.05984         0.014862      0.025460      0.009925
     -2.91451     -0.89856     -4.60144         0.006560     -0.003513      0.000083
     -9.18280     -0.90083     -4.60898         0.006779     -0.004108      0.000474
     -6.06909      8.39330     -4.60316         0.006448     -0.005464      0.001612
     -6.05285      0.81112     -4.60651         0.007697     -0.005378      0.001431
     -7.98385      4.60448     -7.78103        -0.008747      0.005606     -0.002950
     -1.71556      4.60675     -7.77349        -0.006541      0.004262     -0.001634
     -4.82927     -4.68737     -7.77930        -0.007269      0.004631     -0.004300
     -4.84550      2.89481     -7.77596        -0.007584      0.004568     -0.003024
 -----------------------------------------------------------------------------------
    total drift:                               -0.000315     -0.000215      0.001533
```

## Frequencies at the wave vectors that the supercell holds, in THz

(0.500, 0.500, 0.000): 0.96 0.99 1.04 1.24 1.26 1.30 1.48 1.55 1.59 1.62 1.65 1.70 1.97 2.00 2.31 2.31 2.32 2.46 2.53 2.53 2.74 2.77 2.89 2.91 2.97 2.99 3.01 3.13 3.33 3.33 3.61 3.68 3.89 3.91 3.92 3.93 4.14 4.20 4.21 4.23 4.54 4.63 5.36 5.42 5.43 5.44 5.95 5.97 7.61 7.77 9.00 9.23 9.54 9.60 11.70 11.71 12.54 12.58 14.03 14.05 15.34 15.36 16.28 16.35 16.94 16.97
